# A swap for F1-1: K5Mn5Se3Br9

Its self-consistent runs, the preliminary ones and those for corrections included. Energies and band edges depend on the cutoff and k-points, and different programs and functionals share no zero. A gap that is reported also takes in k-points off these meshes
| Program | Functional | Cutoff (eV) | Cell | Å³/atom | k-points | Energy (eV) | Band edges on its mesh (eV) | Pressure (GPa) | Largest force (eV/Å) |
| --- | --- | --- | --- | --- | --- | --- | --- | --- | --- |
| Our DFT code | r2scan+rvv10 (spin) | 500 | K5Mn5Se3Br9 | 29.639 | 9 | −68809.59478 | 4.5850 6.5078 | −0.283 | 0.1834 |
| Our DFT code | r2scan+rvv10 (spin) | 500 | K5Mn5Se3Br9 | 29.414 | 9 | −68809.61950 | 4.7110 6.6001 | −0.004 | 0.0103 |
| Our DFT code | r2scan+rvv10 (spin) | 500 | K5Mn5Se3Br9 | 29.414 | 20 | −68809.61963 | 4.7110 6.6002 | −0.004 | 0.0104 |
| Our DFT code | r2scan+rvv10 (spin) | 500 | K15Mn15Se9Br27 | 29.414 | 4 | −206428.04381 | 4.6508 6.6463 | 0.286 | 0.0110 |
| Our DFT code | r2scan+rvv10 (spin) | 500 | K15Mn15Se9Br27 | 29.414 | 4 | −206428.02413 | 4.6513 6.6176 | 0.295 | 0.0269 |
| Our DFT code | r2scan+rvv10 (spin) | 500 | K15Mn15Se9Br27 | 29.414 | 4 | −206428.15764 | 4.5191 6.6504 | 0.339 | 0.0203 |
| Our DFT code | r2scan+rvv10 (spin) | 500 | K15Mn15Se9Br27 | 29.414 | 4 | −206428.03485 | 4.5567 6.3872 | 0.377 | 0.3721 |
| Our DFT code | r2scan+rvv10 (spin) | 500 | K15Mn15Se9Br27 | 29.414 | 3 | −206428.02515 | 4.6808 6.3446 | 0.395 | 0.0185 |
| Our DFT code | r2scan+rvv10 (spin) | 500 | K15Mn15Se9Br27 | 29.414 | 3 | −206428.13636 | 4.6771 6.5419 | 0.360 | 0.3515 |
| Our DFT code | r2scan+rvv10 (spin) | 500 | K15Mn15Se9Br27 | 29.414 | 3 | −206428.17023 | 4.6682 6.5622 | 0.382 | 0.0190 |
| Our DFT code | r2scan+rvv10 (spin) | 500 | K5Mn5Se3Br9 | 29.414 | 6 | −68809.61817 | 4.7110 6.6002 | −0.003 | 0.0102 |
| Our DFT code | r2scan+rvv10 (spin) | 500 | K5Mn5Se3Br9 | 29.414 | 20 | −68809.61963 | 4.7110 6.6002 |  |  |
| Our DFT code | r2scan+rvv10 (spin) | 500 | K5Mn5Se3Br9 | 29.414 | 23 | −68809.61962 | 4.7110 6.6002 | −0.004 | 0.0104 |
| Our DFT code | r2scan+rvv10 (spin) | 500 | K15Mn15Se9Br27 | 29.414 | 6 | −206428.17430 | 4.6676 6.5620 | 0.382 | 0.0190 |
| Our DFT code | r2scan+rvv10 (spin) | 500 | K15Mn15Se9Br27 | 29.414 | 8 | −206428.16094 | 4.5188 6.6482 | 0.339 | 0.0207 |
| Our DFT code | r2scan+rvv10 (spin) | 500 | K15Mn15Se9Br27 | 29.414 | 8 | −206428.04783 | 4.6506 6.6465 | 0.286 | 0.0113 |
| Our DFT code | r2scan+rvv10 (spin) | 500 | K15Mn15Se9Br27 | 29.414 | 3 | −206428.85444 | 4.7054 6.6024 | −0.010 | 0.0137 |
| Our DFT code | r2scan+rvv10 (spin) | 500 | K15Mn15Se9Br27 | 29.414 | 4 | −206427.05391 | 4.6626 6.5668 | 0.302 | 0.0218 |
| Our DFT code | r2scan+rvv10 (spin) | 500 | K15Mn15Se9Br27 | 29.414 | 4 | −206426.93312 | 4.6247 6.4259 | 0.349 | 0.5552 |
| Our DFT code | r2scan+rvv10 (spin) | 500 | K15Mn15Se9Br27 | 29.414 | 8 | −206427.05780 | 4.6623 6.5678 | 0.301 | 0.0217 |
| Our DFT code | r2scan+rvv10 (spin) | 500 | K15Mn15Se9Br27 | 29.414 | 4 | −206428.85447 | 4.7110 6.5994 | −0.007 | 0.0124 |
